# Thermal conductivity of the lattice: CeV3SbF20, polymorph S8

The nominal charges in CeV3SbF20 are Ce +3, V +4, Sb +5 and F -1.

Thermal conductivity of the lattice of polymorph S8, from three-phonon and isotope scattering in the learned potential (phono3py, relaxation times, with the terms between branches)
| T (K) | Mean over directions (W/(m K)) | Share from coherence between branches |
| --- | --- | --- |
| 100 | 0.992 | 13% |
| 200 | 0.691 | 39% |
| 300 | 0.645 | 55% |
| 600 | 0.640 | 76% |
| 900 | 0.661 | 84% |

At 300 K, in W/(m K)
| Mean | Error bar | Along a | Along b | Along c | Mean with 30 nm grains |
| --- | --- | --- | --- | --- | --- |
| 0.64 | ±0.10 | 0.911 | 0.447 | 0.527 | 0.595 |

Sources of the error bar of S8, added in quadrature
| Source | Arithmetic | Change (W/(m K)) |
| --- | --- | --- |
| Mesh, carried on to an endless one | (0.645 − 0.614)/(∛(84/36) − 1) | 0.095 |
| Range of the constants | 0.632 − 0.614 | 0.018 |

Diffusivity κ/C and effusivity √(κC) of S8, from the mean conductivity and the harmonic heat capacity
| T (K) | κ (W/(m K)) | C (MJ/(m³ K)) | Diffusivity (mm²/s) | Effusivity (W √s/(m² K)) |
| --- | --- | --- | --- | --- |
| 100 | 0.992 | 1.16 | 0.858 | 1070 |
| 300 | 0.645 | 2.29 | 0.281 | 1220 |
| 600 | 0.640 | 2.68 | 0.239 | 1310 |

The modes of S8 at 300 K, with medians weighted by the heat carried as particles
| Median frequency (THz) | Speed (km/s) | Lifetime (ps) | Mean free path (nm) |
| --- | --- | --- | --- |
| 1.0 | 1.34 | 3.9 | 5.6 |

Anharmonicity of S8
| T (K) | Width ÷ frequency, capped at 100%, mean by heat capacity | Heat capacity in overdamped modes | Anharmonic share of the rms force |
| --- | --- | --- | --- |
| 100 | 1.3% | 0.0% | 21% |
| 300 | 3.8% | 0.0% | 32% |
| 600 | 7.3% | 0.0% | 47% |

Limits and warnings
The bar is the mean's alone, and covers the mesh and the range of the third-order constants, but those constants weren't tested against DFT for S8. It doesn't cover the harmonic supercell's size, four-phonon scattering, the shift of frequencies with temperature or defects, which may matter more.
The formula for the coherence counts beating within one layer, chain or molecular unit as flow, even where no force joins that unit to the next. So it can overstate the conductivity across weak bonds, and with it the mean, which the bar doesn't cover.
The potential has no spins, so magnetic order, its heat capacity and its coupling to the lattice are left out.
In S8 47% of the rms force at 600 K isn't harmonic, so its values at that temperature and above are rough.
No separate long-range electric term is added to the phonons, so the splitting of longitudinal from transverse optical modes is missing at Γ and rough near it.
The values are for a perfect crystal, and assume that the phase survives at each temperature.

Wall time and hardware
The test of anharmonicity, the third-order constants and phono3py's three runs, in the learned potential, for S8 (50 atoms in the cell): 1,351 s on one H100 and 20 CPU cores, both shared with up to five other calculations.


Relaxed in the learned potential, S8 has the same structure as S11, with no atom over 0.01 Å from its counterpart. So these values
  are that one structure's, and can't tell those polymorphs apart.

The Lorentzian lines in the terms between branches overstate the pairs of modes far apart in frequency. A rough test that took the
  modes as damped oscillators puts that at up to 5% of the mean at 300 K. But it grows on heating, so the rise with temperature
  may be false.

The mesh misses the longest sound waves, which its part of the bar doesn't cover. In other structures that left the conductivity
  too low as a rule, most of all when cold.

